# A search under pressure: Ba5Eu2Se4O16

DFT here is VASP in r²SCAN+rVV10.

P1 at 15 GPa, as DFT relaxed it:
P1; a 5.700, b 8.691, c 9.069, α 117.6, β 91.3, γ 109.0
Ba 0.510 0.053 0.297
Ba 0.473 0.910 0.616
Ba 0.016 0.008 0.974
Ba 0.236 0.517 0.133
Ba 0.716 0.472 0.813
Eu 0.783 0.576 0.442
Eu 0.184 0.368 0.474
Se 0.882 0.807 0.228
Se 0.346 0.721 0.850
Se 0.623 0.238 0.051
Se 0.095 0.139 0.678
O 0.578 0.651 0.670
O 0.175 0.593 0.443
O 0.982 0.039 0.288
O 0.120 0.803 0.336
O 0.659 0.800 0.354
O 0.152 0.771 0.006
O 0.405 0.311 0.258
O 0.600 0.797 0.002
O 0.294 0.241 0.868
O 0.216 0.487 0.784
O 0.709 0.472 0.121
O 0.335 0.171 0.573
O 0.796 0.205 0.887
O 0.001 0.917 0.648
O 0.810 0.375 0.525
O 0.851 0.254 0.187
Ba has 7 to 11 O at 2.40–3.08 Å (uncounted ones from 3.00); Eu has 6 or 7 O at 2.11–2.61 Å (uncounted ones from 2.68); Se has 3 O at 1.67–1.79 Å.

VASP's OSZICAR for P1 at 15 GPa, and the stress from its OUTCAR, to which the script adds a correction for the finite basis (the Pulay stress):
       N       E                     dE             d eps       ncg     rms          rms(c)
DAV:   1    -0.422400175805E+03   -0.42240E+03   -0.11543E-04 18657   0.533E-02    0.129E-02
DAV:   2    -0.422400177688E+03   -0.18828E-05   -0.19091E-05 11013   0.239E-02    0.120E-02
DAV:   3    -0.422400178244E+03   -0.55683E-06   -0.45977E-06 10104   0.132E-02    0.112E-02
DAV:   4    -0.422400179023E+03   -0.77847E-06   -0.22187E-06  9258   0.137E-02    0.950E-03
DAV:   5    -0.422400179956E+03   -0.93340E-06   -0.13614E-06  8610   0.108E-02
   1 F= -.42240018E+03 E0= -.42240018E+03  d E =-.370420E-16  mag=    12.0000
  in kB     146.82224   146.98698   146.93376    -0.04907     0.01285     0.06003
  external pressure =      146.91 kB  Pullay stress =        0.00 kB

P5 at 15 GPa, as DFT relaxed it:
P1; a 5.409, b 9.009, c 9.060, α 117.7, β 106.9, γ 91.1
Ba 0.795 0.495 0.605
Ba 0.241 0.155 0.521
Ba 0.194 0.524 0.393
Ba 0.986 0.999 0.997
Ba 0.722 0.854 0.471
Eu 0.450 0.681 0.919
Eu 0.533 0.329 0.074
Se 0.923 0.303 0.851
Se 0.054 0.722 0.163
Se 0.354 0.914 0.730
Se 0.621 0.109 0.273
O 0.893 0.666 0.928
O 0.349 0.490 0.980
O 0.105 0.776 0.706
O 0.874 0.233 0.282
O 0.391 0.238 0.278
O 0.990 0.343 0.064
O 0.830 0.859 0.204
O 0.473 0.009 0.962
O 0.680 0.543 0.334
O 0.726 0.164 0.494
O 0.323 0.469 0.654
O 0.206 0.820 0.425
O 0.307 0.855 0.181
O 0.104 0.147 0.789
O 0.629 0.172 0.783
O 0.582 0.783 0.700
Ba has 8 to 11 O at 2.45–2.99 Å (uncounted ones from 2.97); Eu has 5 or 6 O at 2.12–2.63 Å (uncounted ones from 2.68); Se has 3 or 4 O at 1.70–1.99 Å.

VASP's OSZICAR for P5 at 15 GPa, and the stress from its OUTCAR, to which the script adds a correction for the finite basis (the Pulay stress):
       N       E                     dE             d eps       ncg     rms          rms(c)
DAV:   1    -0.421967342695E+03   -0.42197E+03   -0.12110E-04 16053   0.371E-02    0.121E-02
DAV:   2    -0.421967344569E+03   -0.18739E-05   -0.22055E-05 12012   0.252E-02    0.112E-02
DAV:   3    -0.421967344725E+03   -0.15642E-06   -0.40171E-06 10320   0.133E-02    0.109E-02
DAV:   4    -0.421967344866E+03   -0.14042E-06   -0.22274E-06  9555   0.123E-02    0.104E-02
DAV:   5    -0.421967345104E+03   -0.23788E-06   -0.12458E-06  8556   0.102E-02
   1 F= -.42196735E+03 E0= -.42196735E+03  d E =-.121400E-11  mag=    12.0000
  in kB     147.21424   147.48184   146.92279     0.08438     0.24250    -0.02231
  external pressure =      147.21 kB  Pullay stress =        0.00 kB

BaEu2O4 at 15 GPa, as DFT relaxed it:
Pnma; a 9.698, b 3.520, c 11.681, α 90.0, β 90.0, γ 90.0
Ba 4c 0.765 0.750 0.356
Eu 4c 0.561 0.750 0.618
Eu 4c 0.105 0.750 0.395
O 4c 0.775 0.750 0.683
O 4c 0.857 0.750 0.000
O 4c 0.005 0.750 0.217
O 4c 0.550 0.750 0.916
Ba has 8 O at 2.61–2.84 Å; Eu has 6 O at 2.20–2.41 Å.

VASP's OSZICAR for BaEu2O4 at 15 GPa, and the stress from its OUTCAR, to which the script adds a correction for the finite basis (the Pulay stress):
DAV:   3    -0.301339584763E+03   -0.13522E+04   -0.11649E+04 17736   0.352E+02
DAV:   4    -0.655614351493E+03   -0.35427E+03   -0.32935E+03 21608   0.189E+02
DAV:   5    -0.687649558442E+03   -0.32035E+02   -0.29903E+02 23024   0.695E+01
DAV:   6    -0.690298937717E+03   -0.26494E+01   -0.25468E+01 25176   0.191E+01    0.145E+02
DAV:   7    -0.602870969437E+03    0.87428E+02   -0.99707E+01 21856   0.712E+01    0.126E+02
DAV:   8    -0.601374462446E+03    0.14965E+01   -0.64362E+01 21464   0.573E+01    0.135E+02
DAV:   9    -0.600701741133E+03    0.67272E+00   -0.18785E+01 23592   0.200E+01    0.140E+02
DAV:  10    -0.602858265096E+03   -0.21565E+01   -0.29245E+00 22776   0.115E+01    0.158E+02
DAV:  11    -0.604494082545E+03   -0.16358E+01   -0.17147E+01 21920   0.239E+01    0.118E+02
DAV:  12    -0.597921305226E+03    0.65728E+01   -0.19212E+01 21392   0.515E+01    0.984E+01
DAV:  13    -0.599488160574E+03   -0.15669E+01   -0.84118E+00 24152   0.221E+01    0.648E+01
DAV:  14    -0.604170306092E+03   -0.46821E+01   -0.34885E+00 22792   0.152E+01    0.880E+01
DAV:  15    -0.599785058846E+03    0.43852E+01   -0.64010E+00 22824   0.270E+01    0.697E+01
DAV:  16    -0.598537871815E+03    0.12472E+01   -0.30190E+00 22832   0.119E+01    0.441E+01
DAV:  17    -0.598774363704E+03   -0.23649E+00   -0.12659E+00 23344   0.569E+00    0.312E+01
DAV:  18    -0.598691170682E+03    0.83193E-01   -0.43165E-01 21848   0.747E+00    0.248E+01
DAV:  19    -0.598686096915E+03    0.50738E-02   -0.18672E-01 23976   0.186E+00    0.282E+01
DAV:  20    -0.598652186776E+03    0.33910E-01   -0.63208E-02 24616   0.171E+00    0.279E+01
DAV:  21    -0.598845904869E+03   -0.19372E+00   -0.24594E-01 23312   0.510E+00    0.294E+01
DAV:  22    -0.598947612635E+03   -0.10171E+00   -0.17129E-01 24440   0.299E+00    0.296E+01
DAV:  23    -0.598947687933E+03   -0.75298E-04   -0.76542E-02 22576   0.111E+00    0.293E+01
DAV:  24    -0.598950096722E+03   -0.24088E-02   -0.19305E-02 27248   0.400E-01    0.297E+01
DAV:  25    -0.598950875838E+03   -0.77912E-03   -0.79603E-03 25624   0.449E-01    0.291E+01
DAV:  26    -0.598945466540E+03    0.54093E-02   -0.34144E-03 25408   0.431E-01    0.292E+01
DAV:  27    -0.598956558726E+03   -0.11092E-01   -0.56093E-03 23288   0.149E+00    0.268E+01
DAV:  28    -0.598965300788E+03   -0.87421E-02   -0.14648E-02 23496   0.109E+00    0.237E+01
DAV:  29    -0.599008135631E+03   -0.42835E-01   -0.41194E-02 21632   0.235E+00    0.203E+01
DAV:  30    -0.599066606918E+03   -0.58471E-01   -0.35857E-02 23152   0.289E+00    0.219E+01
DAV:  31    -0.599096080686E+03   -0.29474E-01   -0.29600E-02 23640   0.137E+00    0.226E+01
DAV:  32    -0.599103851174E+03   -0.77705E-02   -0.11011E-02 21328   0.149E+00    0.244E+01
DAV:  33    -0.599114490701E+03   -0.10640E-01   -0.13903E-02 23720   0.790E-01    0.241E+01
DAV:  34    -0.599114519805E+03   -0.29104E-04   -0.48052E-03 21984   0.584E-01    0.229E+01
DAV:  35    -0.599112753641E+03    0.17662E-02   -0.37309E-03 22576   0.546E-01    0.212E+01
DAV:  36    -0.599112065538E+03    0.68810E-03   -0.27565E-03 25008   0.363E-01    0.205E+01
DAV:  37    -0.599110813824E+03    0.12517E-02   -0.15146E-03 21000   0.273E-01    0.191E+01
DAV:  38    -0.599108989420E+03    0.18244E-02   -0.13096E-03 21768   0.406E-01    0.175E+01
DAV:  39    -0.599109265331E+03   -0.27591E-03   -0.10151E-03 24088   0.246E-01    0.165E+01
DAV:  40    -0.599109064452E+03    0.20088E-03   -0.51226E-04 24568   0.229E-01    0.160E+01
DAV:  41    -0.599108520208E+03    0.54424E-03   -0.93776E-04 23968   0.250E-01    0.147E+01
DAV:  42    -0.599107523222E+03    0.99699E-03   -0.29046E-03 21672   0.306E-01    0.121E+01
DAV:  43    -0.599106785759E+03    0.73746E-03   -0.26388E-03 21248   0.251E-01    0.974E+00
DAV:  44    -0.599106427808E+03    0.35795E-03   -0.12232E-03 24160   0.210E-01    0.860E+00
DAV:  45    -0.599106207517E+03    0.22029E-03   -0.88256E-04 22944   0.145E-01    0.748E+00
DAV:  46    -0.599105815609E+03    0.39191E-03   -0.77835E-04 20776   0.152E-01    0.616E+00
DAV:  47    -0.599105273229E+03    0.54238E-03   -0.22838E-03 19648   0.292E-01    0.401E+00
DAV:  48    -0.599105132666E+03    0.14056E-03   -0.23867E-03 22888   0.345E-01    0.256E+00
DAV:  49    -0.599105199785E+03   -0.67119E-04   -0.94465E-04 25256   0.217E-01    0.200E+00
DAV:  50    -0.599105145794E+03    0.53991E-04   -0.31031E-04 20888   0.103E-01    0.157E+00
DAV:  51    -0.599105185771E+03   -0.39977E-04   -0.96478E-05 19544   0.864E-02    0.154E+00
DAV:  52    -0.599105200409E+03   -0.14638E-04   -0.24368E-04 22272   0.198E-01    0.123E+00
DAV:  53    -0.599105264053E+03   -0.63644E-04   -0.22486E-04 24208   0.755E-02    0.121E+00
DAV:  54    -0.599105306118E+03   -0.42065E-04   -0.22321E-05 13448   0.665E-02    0.902E-01
DAV:  55    -0.599105398199E+03   -0.92081E-04   -0.54110E-05 18960   0.137E-01    0.277E-01
DAV:  56    -0.599105457842E+03   -0.59643E-04   -0.12521E-04 21136   0.884E-02    0.201E-01
DAV:  57    -0.599105472485E+03   -0.14643E-04   -0.36290E-05 14896   0.398E-02    0.208E-01
DAV:  58    -0.599105488474E+03   -0.15989E-04   -0.68154E-06  8864   0.491E-02    0.166E-01
DAV:  59    -0.599105509692E+03   -0.21218E-04   -0.38508E-05 16296   0.643E-02    0.205E-01
DAV:  60    -0.599105518842E+03   -0.91507E-05   -0.14927E-05 10712   0.485E-02    0.186E-01
DAV:  61    -0.599105520017E+03   -0.11746E-05   -0.91209E-06  8712   0.345E-02
   1 F= -.59910552E+03 E0= -.59910551E+03  d E =-.202923E-04  mag=    48.0000
  in kB     142.77124   143.22046   143.08166     0.00000     0.00000     0.00000
  external pressure =      143.02 kB  Pullay stress =        0.00 kB

BaSeO3 at 15 GPa, as DFT relaxed it:
R3c; a 5.785, b 5.785, c 13.919, α 90.0, β 90.0, γ 120.0
Ba 6a 0.333 0.667 0.908
Se 6a 0.333 0.667 0.652
O 18b 0.533 0.036 0.258
Ba has 12 O at 2.79–3.00 Å; Se has 3 O at 1.72 Å.

VASP's OSZICAR for BaSeO3 at 15 GPa, and the stress from its OUTCAR, to which the script adds a correction for the finite basis (the Pulay stress):
       N       E                     dE             d eps       ncg     rms          rms(c)
DAV:   1    -0.137191756060E+03   -0.13719E+03   -0.26357E+00  3616   0.143E+01    0.167E+00
DAV:   2    -0.137172296900E+03    0.19459E-01   -0.13045E-01  4240   0.301E+00    0.732E-01
DAV:   3    -0.137170912916E+03    0.13840E-02   -0.76764E-03  3680   0.471E-01    0.380E-01
DAV:   4    -0.137170595841E+03    0.31707E-03   -0.39490E-03  3952   0.292E-01    0.810E-02
DAV:   5    -0.137170635117E+03   -0.39276E-04   -0.50404E-04  3856   0.160E-01    0.650E-02
DAV:   6    -0.137170642913E+03   -0.77963E-05   -0.40914E-05  4176   0.404E-02    0.232E-02
DAV:   7    -0.137170655905E+03   -0.12992E-04   -0.13658E-05  3456   0.220E-02    0.858E-03
DAV:   8    -0.137170654187E+03    0.17183E-05   -0.58934E-07  2224   0.772E-03
   1 F= -.13717065E+03 E0= -.13717065E+03  d E =-.198759E-29
  in kB     147.77021   147.77021   147.25867    -0.00000     0.00000     0.00000
  external pressure =      147.60 kB  Pullay stress =        0.00 kB
